# A search for the first reaction for S2: RbXeF3

Its self-consistent runs, the preliminary ones and those for corrections included. Energies and band edges depend on the cutoff and k-points, and different programs and functionals share no zero
| Program | Functional | Cutoff (eV) | Cell | Å³/atom | k-points | Energy (eV) | Pressure (GPa) | Largest force (eV/Å) |
| --- | --- | --- | --- | --- | --- | --- | --- | --- |
| VASP | r2scan+rvv10 (spin) | 500 | Xe4 | 72.610 | 8 | −93.58586 |  | 0.0000 |
| VASP | r2scan+rvv10 | 600 | Xe4 | 57.810 | 4 | −93.69033 | −0.002 | 0.0000 |
| VASP | r2scan+rvv10 | 600 | Xe4 | 57.743 | 8 | −93.69119 | −0.000 | 0.0000 |
| VASP | r2scan+rvv10 | 600 | Xe4 | 57.743 | 16 | −93.69341 | −0.006 | 0.0000 |
| VASP | r2scan+rvv10 (spin) | 500 | Rb1F1 | 22.331 | 10 | −24.49801 |  | 0.0000 |
| VASP | r2scan+rvv10 | 600 | Rb1F1 | 21.888 | 8 | −24.49713 | 0.018 | 0.0000 |
| VASP | r2scan+rvv10 | 600 | Rb1F1 | 21.888 | 22 | −24.49712 | 0.020 | 0.0000 |
| VASP | r2scan+rvv10 (spin) | 500 | Xe1Rb2F8 | 18.051 | 11 | −95.85408 |  | 0.2915 |
| VASP | r2scan+rvv10 | 600 | Xe1Rb2F8 | 15.986 | 6 | −95.96171 | −0.017 | 0.0373 |
| VASP | r2scan+rvv10 | 600 | Xe1Rb2F8 | 15.984 | 6 | −95.96247 | −0.006 | 0.0319 |
| VASP | r2scan+rvv10 | 600 | Xe1Rb2F8 | 15.984 | 26 | −95.96279 | −0.022 | 0.0328 |
| VASP | r2scan+rvv10 (spin) | 500 | Mg4O8 | 9.434 | 8 | −85.56784 |  | 0.1088 |
| VASP | r2scan+rvv10 | 600 | Mg4O8 | 9.289 | 6 | −85.58660 | 0.085 | 0.0065 |
| VASP | r2scan+rvv10 | 600 | Mg4O8 | 9.289 | 22 | −85.58614 | 0.089 | 0.0067 |
| VASP | r2scan+rvv10 (spin) | 500 | Mg1O1 | 9.263 | 16 | −15.89598 |  | 0.0000 |
| VASP | r2scan+rvv10 | 600 | Mg1O1 | 9.173 | 16 | −15.89379 | 0.041 | 0.0000 |
| VASP | r2scan+rvv10 | 600 | Mg1O1 | 9.173 | 47 | −15.89402 | 0.042 | 0.0000 |
| VASP | r2scan+rvv10 (spin) | 500 | Mg12O12 | 9.341 | 7 | −189.66485 |  | 0.0317 |
| VASP | r2scan+rvv10 | 600 | Mg12O12 | 9.227 | 6 | −189.64492 | 0.024 | 0.0032 |
| VASP | r2scan+rvv10 | 600 | Mg12O12 | 9.227 | 14 | −189.64770 | 0.016 | 0.0028 |
| VASP | r2scan+rvv10 (spin) | 500 | Mg8O8 | 9.372 | 8 | −126.07959 |  | 0.0653 |
| VASP | r2scan+rvv10 | 600 | Mg8O8 | 9.251 | 8 | −126.07333 | 0.035 | 0.0068 |
| VASP | r2scan+rvv10 | 600 | Mg8O8 | 9.251 | 21 | −126.07379 | 0.041 | 0.0067 |
| VASP | r2scan+rvv10 (spin) | 500 | Rb2Mg1F4 | 16.152 | 12 | −70.94366 |  | 0.0683 |
| VASP | r2scan+rvv10 | 600 | Rb2Mg1F4 | 15.836 | 8 | −70.93995 | −0.007 | 0.0029 |
| VASP | r2scan+rvv10 | 600 | Rb2Mg1F4 | 15.836 | 30 | −70.94064 | 0.014 | 0.0032 |
| VASP | r2scan+rvv10 (spin) | 500 | Rb1Xe1F5 | 18.572 | 14 | −63.45325 |  | 0.0982 |
| VASP | r2scan+rvv10 | 600 | Rb1Xe1F5 | 17.677 | 9 | −63.46796 | 0.047 | 0.0157 |
| VASP | r2scan+rvv10 | 600 | Rb1Xe1F5 | 17.677 | 53 | −63.46774 | 0.054 | 0.0158 |
